# The study of a defect for F2-1: TiSi3PbSe9

Its self-consistent runs, the preliminary ones and those for corrections included. Energies and band edges depend on the cutoff and k-points, and different programs and functionals share no zero. A gap that is reported also takes in k-points off these meshes
| Program | Functional | Cutoff (eV) | Cell | Å³/atom | k-points | Energy (eV) | Band edges on its mesh (eV) | Pressure (GPa) | Largest force (eV/Å) |
| --- | --- | --- | --- | --- | --- | --- | --- | --- | --- |
| Our DFT code | r2scan+rvv10 | 500 | Pb4Ti4Si12Se36 | 26.591 | 5 | −262549.63234 | 6.0089 6.8569 | −0.054 | 0.0220 |
| Our DFT code | r2scan+rvv10 | 500 | Pb4Ti4Si12Se36 | 26.512 | 10 | −262549.63658 | 6.0537 6.8892 | −0.001 | 0.0016 |
| Our DFT code | r2scan+rvv10 | 500 | Pb4Ti4Si12Se36 | 26.512 | 20 | −262549.63538 | 6.0561 6.8883 | −0.000 | 0.0015 |
| Our DFT code | r2scan+rvv10 | 500 | Pb4Ti4Si12Se36 | 26.512 | 19 | −262549.63509 | 6.0561 6.8888 | −0.000 | 0.0014 |
| Our DFT code | r2scan (the frozen core as stored) | 500 | Pb4Ti4Si12Se36 | 26.512 | 5 | −262618.93900 | 6.0644 6.9050 | 0.685 | 0.0732 |
| Our DFT code | r2scan (the frozen core as stored) | 500 | Pb4Ti4Si12Se36 | 26.512 | 19 | −262618.93918 | 6.0672 6.9056 | 0.685 | 0.0738 |
| Our DFT code | r2scan (the frozen core as stored) | 500 | Pb4Ti4Si12Se36 | 26.512 | 19 | −262618.93918 | 6.0672 6.9056 |  |  |
| Our DFT code | hse06 (the frozen core as stored) | 500 | Pb4Ti4Si12Se36 | 26.512 | 2 | −262245.03434 | 5.8615 7.2412 |  |  |
| Our DFT code | r2scan (the frozen core as stored) | 500 | Pb4Ti4Si12Se36 | 26.512 | 11 | −262618.93877 | 6.0646 6.9048 | 0.685 | 0.0739 |
| VASP | r2scan | 330 | Pb4Ti4Si12Se36 | 26.512 | 11 | −933.61032 |  | 0.633 | 0.0504 |
| VASP | r2scan+rvv10 | 330 | Pb4Ti4Si12Se36 | 26.512 | 11 | −924.37330 |  | 0.015 | 0.0360 |
| Our DFT code | r2scan | 500 | Pb4Ti4Si12Se36 | 26.512 | 5 | −262618.93388 | 6.0675 6.9083 | 0.731 | 0.0578 |
| Our DFT code | r2scan | 500 | Pb4Ti4Si12Se36 | 26.512 | 19 | −262618.93405 | 6.0703 6.9089 | 0.731 | 0.0583 |
| Our DFT code | r2scan | 500 | Pb4Ti4Si12Se36 | 26.512 | 11 | −262618.93365 | 6.0677 6.9080 |  |  |
| VASP | r2scan+rvv10 | 330 | Li1 | 21.007 | 104 | −2.31577 |  | 0.021 | 0.0000 |
| VASP | r2scan+rvv10 | 330 | Pb1 | 31.126 | 72 | −55.90017 |  | −1.177 | 0.0000 |
| VASP | r2scan+rvv10 | 330 | Si2 | 20.168 | 22 | −17.40249 |  | −0.730 | 0.0000 |
| VASP | r2scan+rvv10 | 330 | Ti2 | 17.303 | 120 | −25.39719 |  | −1.131 | 0.0000 |
| Our DFT code | r2scan+rvv10 (spin) | 500 | Si4Se8 | 28.550 | 14 | −46374.91010 | 3.8923 6.7499 | −0.644 | 0.0565 |
| Our DFT code | r2scan+rvv10 | 500 | Si4Se8 | 26.751 | 9 | −46374.98345 | 4.6662 7.4173 | −0.075 | 0.0313 |
| Our DFT code | r2scan+rvv10 | 500 | Si4Se8 | 26.598 | 9 | −46374.98595 | 4.7342 7.4700 | −0.007 | 0.0026 |
| Our DFT code | r2scan+rvv10 | 500 | Si4Se8 | 26.598 | 44 | −46374.98987 | 4.7450 7.3357 | −0.010 | 0.0036 |
| Our DFT code | r2scan+rvv10 (spin) | 500 | Ti1Se2 | 23.178 | 28 | −13461.18686 |  | −1.145 | 0.0436 |
| Our DFT code | r2scan+rvv10 | 500 | Ti1Se2 | 22.038 | 31 | −13461.20893 |  | 0.005 | 0.0022 |
| Our DFT code | r2scan+rvv10 (spin) | 420 | Ti1Se2 | 22.038 | 69 | −13461.20657 |  | 0.045 | 0.0128 |
| Our DFT code | r2scan+rvv10 | 420 | Ti1Se2 | 22.038 | 69 | −13461.20657 |  | 0.044 | 0.0130 |
| Our DFT code | r2scan+rvv10 | 500 | Ti1Se2 | 22.038 | 348 | −13461.20764 |  | 0.072 | 0.0132 |
| Our DFT code | r2scan+rvv10 (spin) | 420 | Ti1Se2 | 22.038 | 69 | −13460.69168 |  | 0.454 | 0.2330 |
| Our DFT code | r2scan+rvv10 (spin) | 500 | Si4Pb8Se16 | 30.425 | 6 | −185541.20565 | 5.5665 7.6913 | −0.979 | 0.0834 |
| Our DFT code | r2scan+rvv10 | 500 | Si4Pb8Se16 | 28.363 | 6 | −185541.43878 | 6.5296 8.4019 | −0.014 | 0.0216 |
| Our DFT code | r2scan+rvv10 | 500 | Si4Pb8Se16 | 28.365 | 6 | −185541.43970 | 6.5234 8.4214 | −0.000 | 0.0058 |
| Our DFT code | r2scan+rvv10 | 500 | Si4Pb8Se16 | 28.365 | 20 | −185541.45396 | 6.5228 8.4212 | −0.009 | 0.0083 |
| Our DFT code | r2scan+rvv10 (spin) | 500 | Li1Ti5Se10 | 22.326 | 19 | −67512.98544 |  | −1.109 | 0.0739 |
| Our DFT code | r2scan+rvv10 | 500 | Li1Ti5Se10 | 21.525 | 26 | −67513.04629 |  | −0.000 | 0.0169 |
| Our DFT code | r2scan+rvv10 (spin) | 420 | Li1Ti5Se10 | 21.525 | 50 | −67513.03404 |  | 0.010 | 0.0245 |
| Our DFT code | r2scan+rvv10 | 420 | Li1Ti5Se10 | 21.525 | 50 | −67513.03404 |  | 0.010 | 0.0244 |
| Our DFT code | r2scan+rvv10 | 500 | Li1Ti5Se10 | 21.525 | 148 | −67513.05357 |  | −0.002 | 0.0214 |
| Our DFT code | r2scan+rvv10 (spin) | 500 | Ti6Se12Li1 | 22.142 | 16 | −80974.19105 |  | −1.090 | 0.0670 |
| Our DFT code | r2scan+rvv10 (spin) | 500 | Ti6Se12Li1 | 21.345 | 21 | −80974.26687 |  | −0.011 | 0.0317 |
| Our DFT code | r2scan+rvv10 (spin) | 500 | Ti6Se12Li1 | 21.345 | 21 | −80974.26687 |  | −0.012 | 0.0318 |
| Our DFT code | r2scan+rvv10 (spin) | 420 | Ti6Se12Li1 | 21.345 | 31 | −80974.23870 |  | −0.005 | 0.0333 |
| Our DFT code | r2scan+rvv10 | 420 | Ti6Se12Li1 | 21.345 | 31 | −80974.23870 |  | −0.005 | 0.0332 |
| Our DFT code | r2scan+rvv10 | 500 | Ti6Se12Li1 | 21.345 | 69 | −80974.25694 |  | 0.001 | 0.0454 |
| Our DFT code | r2scan+rvv10 (spin) | 500 | Li1Ti4Se8 | 22.467 | 14 | −54051.75721 |  | −1.556 | 0.0983 |
| Our DFT code | r2scan+rvv10 (spin) | 500 | Li1Ti4Se8 | 21.362 | 20 | −54051.83268 |  | −0.025 | 0.0228 |
| Our DFT code | r2scan+rvv10 | 420 | Li1Ti4Se8 | 21.362 | 39 | −54051.83374 |  | −0.067 | 0.0237 |
| Our DFT code | r2scan+rvv10 (spin) | 420 | Li1Ti4Se8 | 21.362 | 39 | −54051.83374 |  | −0.068 | 0.0236 |
| Our DFT code | r2scan+rvv10 (spin) | 420 | Li1Ti4Se8 | 21.362 | 39 | −54051.83374 |  | −0.068 | 0.0237 |
| Our DFT code | r2scan+rvv10 (spin) | 500 | Li1Ti4Se8 | 21.362 | 100 | −54051.84262 |  | −0.093 | 0.0213 |

Its other runs
| Program | Run | Functional | Cutoff or basis | Atoms | k-mesh | Charge | Energy (eV) | Levels round the gap (eV) |
| --- | --- | --- | --- | --- | --- | --- | --- | --- |
| VASP | supercell | pbesol | 300 eV | 112 | one point |  | −572.88781 | 2.326 2.422 3.155 3.184 |
| VASP | supercell | pbesol | 300 eV | 113 | one point | +1 | −579.66153 | 2.374 2.477 3.195 3.229 |
| VASP | supercell | pbesol | 300 eV | 113 | one point | +1 | −579.76333 | 2.380 2.476 3.219 3.247 |
| VASP | supercell | pbesol | 300 eV | 113 | one point | -1 | −573.12138 | 2.537 3.343 3.383 3.411 |
| VASP | supercell | pbesol | 300 eV | 113 | one point | -1 | −573.06721 | 2.491 3.301 3.356 3.366 |
| VASP | supercell | pbesol | 300 eV | 113 | one point |  | −576.55399 | 2.505 3.216 3.262 3.264; 2.410 2.514 3.371 3.411 |
| VASP | supercell | r2scan+rvv10 | 330 eV | 112 | one point |  | −1848.84012 | 2.329 2.437 3.399 3.439 |
| VASP | supercell | r2scan+rvv10 | 330 eV | 113 | one point | +1 | −1856.38400 | 2.384 2.495 3.477 3.516 |
| VASP | supercell distorted for a carrier | pbesol | 300 eV | 113 | one point | +1 | −579.64109 | 2.360 2.455 2.979 3.199 |
| VASP | supercell distorted for a carrier | pbesol | 300 eV | 113 | one point | +1 | −579.63813 | 2.358 2.456 2.978 3.196 |
| VASP | supercell distorted for a carrier | pbesol | 300 eV | 113 | one point | +1 | −579.64057 | 2.360 2.456 2.981 3.201 |
| VASP | supercell distorted for a carrier | pbesol | 300 eV | 113 | one point | +1 | −579.64115 | 2.359 2.456 2.982 3.200 |
| VASP | supercell distorted for a carrier | r2scan+rvv10 | 330 eV | 113 | one point | +1 | −1856.22802 | 2.372 2.463 3.179 3.439 |
| VASP | supercell | pbesol | 300 eV | 113 | one point | +1 | −579.77024 | 2.379 2.475 3.213 3.244 |
